# Phonons of F2-1 in DFT: Ge2Bi3Sb3F32

Calculated with VASP (r²SCAN+rVV10) and phonopy.

## The displacements

| Run | Atom | Displacement (Å) | Energy above the undisplaced cell (meV) | Restoring force over displacement (eV/Å²) | Electronic steps |
| --- | --- | --- | --- | --- | --- |
| 1 | F 1 | −0.0087 0.0004 0.0180 | 1.95 | 11.132 | 31 |
| 2 | F 1 | −0.0094 0.0177 0.0000 | 3.68 | 19.505 | 17 |
| 3 | F 1 | −0.0106 −0.0122 −0.0118 | 0.56 | 2.263 | 32 |
| 4 | F 3 | −0.0087 0.0004 0.0180 | 1.36 | 7.074 | 21 |
| 5 | F 3 | −0.0094 0.0177 0.0000 | 3.02 | 15.139 | 21 |
| 6 | F 3 | −0.0106 −0.0122 −0.0118 | 1.59 | 8.981 | 15 |
| 7 | F 5 | −0.0087 0.0004 0.0180 | 0.88 | 3.758 | 15 |
| 8 | F 5 | −0.0094 0.0177 0.0000 | 2.73 | 13.702 | 24 |
| 9 | F 5 | −0.0106 −0.0122 −0.0118 | 1.36 | 9.739 | 40 |
| 10 | F 7 | −0.0087 0.0004 0.0180 | 1.65 | 9.599 | 19 |
| 11 | F 7 | −0.0094 0.0177 0.0000 | 1.49 | 8.355 | 18 |
| 12 | F 7 | −0.0106 −0.0122 −0.0118 | 1.12 | 5.254 | 19 |
| 13 | F 9 | −0.0087 0.0004 0.0180 | 1.18 | 5.381 | 18 |
| 14 | F 9 | −0.0094 0.0177 0.0000 | 2.90 | 15.675 | 69 |
| 15 | F 9 | −0.0106 −0.0122 −0.0118 | 2.56 | 12.315 | 40 |
| 16 | F 11 | −0.0087 0.0004 0.0180 | 1.13 | 6.010 | 40 |
| 17 | F 11 | −0.0094 0.0177 0.0000 | 1.37 | 6.531 | 30 |
| 18 | F 11 | −0.0106 −0.0122 −0.0118 | 1.88 | 9.971 | 5 |
| 19 | F 13 | −0.0087 0.0004 0.0180 | 1.69 | 7.594 | 26 |
| 20 | F 13 | −0.0094 0.0177 0.0000 | 0.50 | 5.337 | 34 |
| 21 | F 13 | −0.0106 −0.0122 −0.0118 | 1.54 | 8.116 | 5 |
| 22 | F 15 | −0.0087 0.0004 0.0180 | 1.81 | 8.486 | 19 |
| 23 | F 15 | −0.0094 0.0177 0.0000 | 3.17 | 13.079 | 25 |
| 24 | F 15 | −0.0106 −0.0122 −0.0118 | 1.83 | 9.235 | 20 |
| 25 | F 17 | −0.0087 0.0004 0.0180 | 1.83 | 11.805 | 16 |
| 26 | F 17 | −0.0094 0.0177 0.0000 | 0.16 | 4.272 | 16 |
| 27 | F 17 | −0.0106 −0.0122 −0.0118 | 1.50 | 2.961 | 16 |
| 28 | F 19 | −0.0087 0.0004 0.0180 | 1.43 | 7.375 | 14 |
| 29 | F 19 | −0.0094 0.0177 0.0000 | 1.58 | 7.098 | 15 |
| 30 | F 19 | −0.0106 −0.0122 −0.0118 | 1.42 | 7.060 | 23 |
| 31 | F 21 | −0.0087 0.0004 0.0180 | 2.62 | 12.893 | 18 |
| 32 | F 21 | −0.0094 0.0177 0.0000 | 1.39 | 6.015 | 25 |
| 33 | F 21 | −0.0106 −0.0122 −0.0118 | 0.74 | 5.223 | 24 |
| 34 | F 23 | −0.0087 0.0004 0.0180 | 0.77 | 3.511 | 15 |
| 35 | F 23 | −0.0094 0.0177 0.0000 | 2.16 | 12.045 | 17 |
| 36 | F 23 | −0.0106 −0.0122 −0.0118 | 3.53 | 16.035 | 21 |
| 37 | F 25 | −0.0087 0.0004 0.0180 | 3.83 | 21.678 | 40 |
| 38 | F 25 | −0.0094 0.0177 0.0000 | 1.51 | 6.492 | 15 |
| 39 | F 25 | −0.0106 −0.0122 −0.0118 | 0.74 | 3.444 | 18 |
| 40 | F 27 | −0.0087 0.0004 0.0180 | 0.88 | 4.008 | 19 |
| 41 | F 27 | −0.0094 0.0177 0.0000 | 1.25 | 6.983 | 16 |
| 42 | F 27 | −0.0106 −0.0122 −0.0118 | 4.08 | 19.406 | 5 |
| 43 | F 29 | −0.0087 0.0004 0.0180 | 2.98 | 15.871 | 5 |
| 44 | F 29 | −0.0094 0.0177 0.0000 | 1.64 | 7.659 | 12 |
| 45 | F 29 | −0.0106 −0.0122 −0.0118 | 1.05 | 11.744 | 24 |
| 46 | F 31 | −0.0087 0.0004 0.0180 | 2.23 | 9.533 | 43 |
| 47 | F 31 | −0.0094 0.0177 0.0000 | 1.86 | 9.650 | 21 |
| 48 | F 31 | −0.0106 −0.0122 −0.0118 | 0.95 | 5.008 | 36 |
| 49 | F 33 | −0.0087 0.0004 0.0180 | 1.41 | 5.312 | 5 |
| 50 | F 33 | −0.0094 0.0177 0.0000 | 2.54 | 15.190 | 18 |
| 51 | F 33 | −0.0106 −0.0122 −0.0118 | 1.27 | 7.610 | 19 |
| 52 | F 35 | −0.0087 0.0004 0.0180 | 1.66 | 7.774 | 17 |
| 53 | F 35 | −0.0094 0.0177 0.0000 | 2.84 | 15.008 | 28 |
| 54 | F 35 | −0.0106 −0.0122 −0.0118 | 0.82 | 4.948 | 40 |
| 55 | F 37 | −0.0087 0.0004 0.0180 | 0.37 | 5.498 | 18 |
| 56 | F 37 | −0.0094 0.0177 0.0000 | 2.24 | 10.610 | 51 |
| 57 | F 37 | −0.0106 −0.0122 −0.0118 | 0.88 | 7.450 | 29 |
| 58 | F 39 | −0.0087 0.0004 0.0180 | 0.62 | 3.684 | 32 |
| 59 | F 39 | −0.0094 0.0177 0.0000 | 1.30 | 5.728 | 21 |
| 60 | F 39 | −0.0106 −0.0122 −0.0118 | 4.45 | 21.531 | 15 |
| 61 | F 41 | −0.0087 0.0004 0.0180 | 1.30 | 5.453 | 18 |
| 62 | F 41 | −0.0094 0.0177 0.0000 | 2.27 | 10.239 | 21 |
| 63 | F 41 | −0.0106 −0.0122 −0.0118 | 2.30 | 13.947 | 29 |
| 64 | F 43 | −0.0087 0.0004 0.0180 | 5.04 | 24.028 | 18 |
| 65 | F 43 | −0.0094 0.0177 0.0000 | 1.07 | 5.160 | 32 |
| 66 | F 43 | −0.0106 −0.0122 −0.0118 | 0.55 | 2.431 | 30 |
| 67 | F 45 | −0.0087 0.0004 0.0180 | 0.67 | 5.019 | 23 |
| 68 | F 45 | −0.0094 0.0177 0.0000 | 4.63 | 23.599 | 16 |
| 69 | F 45 | −0.0106 −0.0122 −0.0118 | 2.01 | 8.550 | 45 |
| 70 | F 47 | −0.0087 0.0004 0.0180 | 1.50 | 7.557 | 33 |
| 71 | F 47 | −0.0094 0.0177 0.0000 | 1.34 | 7.313 | 18 |
| 72 | F 47 | −0.0106 −0.0122 −0.0118 | 0.97 | 7.438 | 53 |
| 73 | F 49 | −0.0087 0.0004 0.0180 | 2.30 | 9.904 | 28 |
| 74 | F 49 | −0.0094 0.0177 0.0000 | 1.33 | 6.460 | 5 |
| 75 | F 49 | −0.0106 −0.0122 −0.0118 | 3.23 | 15.478 | 21 |
| 76 | F 51 | −0.0087 0.0004 0.0180 | 3.58 | 18.871 | 33 |
| 77 | F 51 | −0.0094 0.0177 0.0000 | 1.19 | 5.807 | 17 |
| 78 | F 51 | −0.0106 −0.0122 −0.0118 | 0.18 | 3.252 | 17 |
| 79 | F 53 | −0.0087 0.0004 0.0180 | 3.72 | 19.937 | 19 |
| 80 | F 53 | −0.0094 0.0177 0.0000 | 0.84 | 5.103 | 31 |
| 81 | F 53 | −0.0106 −0.0122 −0.0118 | 2.00 | 8.097 | 21 |
| 82 | F 55 | −0.0087 0.0004 0.0180 | 0.74 | 3.056 | 20 |
| 83 | F 55 | −0.0094 0.0177 0.0000 | 0.92 | 4.093 | 23 |
| 84 | F 55 | −0.0106 −0.0122 −0.0118 | 2.45 | 12.199 | 15 |
| 85 | F 57 | −0.0087 0.0004 0.0180 | 3.20 | 15.058 | 5 |
| 86 | F 57 | −0.0094 0.0177 0.0000 | 0.98 | 7.099 | 27 |
| 87 | F 57 | −0.0106 −0.0122 −0.0118 | 3.03 | 11.229 | 24 |
| 88 | F 59 | −0.0087 0.0004 0.0180 | 1.57 | 7.626 | 26 |
| 89 | F 59 | −0.0094 0.0177 0.0000 | 4.02 | 19.751 | 14 |
| 90 | F 59 | −0.0106 −0.0122 −0.0118 | 4.15 | 19.702 | 15 |
| 91 | F 61 | −0.0087 0.0004 0.0180 | 2.17 | 9.892 | 64 |
| 92 | F 61 | −0.0094 0.0177 0.0000 | 1.82 | 7.140 | 15 |
| 93 | F 61 | −0.0106 −0.0122 −0.0118 | 2.61 | 15.173 | 20 |
| 94 | F 63 | −0.0087 0.0004 0.0180 | 2.72 | 13.697 | 17 |
| 95 | F 63 | −0.0094 0.0177 0.0000 | 1.54 | 6.539 | 20 |
| 96 | F 63 | −0.0106 −0.0122 −0.0118 | 0.86 | 3.670 | 15 |
| 97 | Ge 65 | −0.0087 0.0004 0.0180 | 7.13 | 33.672 | 5 |
| 98 | Ge 65 | −0.0094 0.0177 0.0000 | 8.07 | 42.470 | 18 |
| 99 | Ge 65 | −0.0106 −0.0122 −0.0118 | 6.69 | 34.171 | 20 |
| 100 | Ge 67 | −0.0087 0.0004 0.0180 | 7.10 | 36.650 | 5 |
| 101 | Ge 67 | −0.0094 0.0177 0.0000 | 7.95 | 36.338 | 22 |
| 102 | Ge 67 | −0.0106 −0.0122 −0.0118 | 6.88 | 30.828 | 20 |
| 103 | Sb 69 | −0.0087 0.0004 0.0180 | 10.54 | 51.587 | 15 |
| 104 | Sb 69 | −0.0094 0.0177 0.0000 | 9.86 | 49.354 | 5 |
| 105 | Sb 69 | −0.0106 −0.0122 −0.0118 | 10.24 | 52.006 | 27 |
| 106 | Sb 71 | −0.0087 0.0004 0.0180 | 11.37 | 54.323 | 19 |
| 107 | Sb 71 | −0.0094 0.0177 0.0000 | 10.91 | 51.604 | 16 |
| 108 | Sb 71 | −0.0106 −0.0122 −0.0118 | 8.75 | 45.172 | 26 |
| 109 | Sb 73 | −0.0087 0.0004 0.0180 | 10.43 | 52.615 | 60 |
| 110 | Sb 73 | −0.0094 0.0177 0.0000 | 9.52 | 47.521 | 41 |
| 111 | Sb 73 | −0.0106 −0.0122 −0.0118 | 9.06 | 44.799 | 15 |
| 112 | Bi 75 | −0.0087 0.0004 0.0180 | 2.11 | 14.818 | 18 |
| 113 | Bi 75 | −0.0094 0.0177 0.0000 | 1.70 | 8.824 | 23 |
| 114 | Bi 75 | −0.0106 −0.0122 −0.0118 | 2.98 | 13.407 | 23 |
| 115 | Bi 77 | −0.0087 0.0004 0.0180 | 2.37 | 11.740 | 35 |
| 116 | Bi 77 | −0.0094 0.0177 0.0000 | 1.89 | 9.548 | 17 |
| 117 | Bi 77 | −0.0106 −0.0122 −0.0118 | 2.75 | 12.512 | 19 |
| 118 | Bi 79 | −0.0087 0.0004 0.0180 | 2.99 | 13.746 | 21 |
| 119 | Bi 79 | −0.0094 0.0177 0.0000 | 2.39 | 11.021 | 5 |
| 120 | Bi 79 | −0.0106 −0.0122 −0.0118 | 1.50 | 10.657 | 23 |
| 121 | F 1 | 0.0087 −0.0004 −0.0180 | 1.58 | 11.405 | 55 |
| 122 | F 1 | 0.0094 −0.0177 −0.0000 | 4.42 | 20.862 | 48 |
| 123 | F 1 | 0.0106 0.0122 0.0118 | 0.46 | 2.186 | 15 |
| 124 | F 3 | 0.0087 −0.0004 −0.0180 | 1.40 | 6.935 | 66 |
| 125 | F 3 | 0.0094 −0.0177 −0.0000 | 2.36 | 14.460 | 45 |
| 126 | F 3 | 0.0106 0.0122 0.0118 | 1.67 | 9.137 | 19 |
| 127 | F 5 | 0.0087 −0.0004 −0.0180 | 0.69 | 3.589 | 17 |
| 128 | F 5 | 0.0094 −0.0177 −0.0000 | 2.61 | 13.187 | 25 |
| 129 | F 5 | 0.0106 0.0122 0.0118 | 2.10 | 9.617 | 22 |
| 130 | F 7 | 0.0087 −0.0004 −0.0180 | 2.33 | 9.782 | 5 |
| 131 | F 7 | 0.0094 −0.0177 −0.0000 | 1.93 | 8.481 | 19 |
| 132 | F 7 | 0.0106 0.0122 0.0118 | 1.15 | 5.122 | 13 |
| 133 | F 9 | 0.0087 −0.0004 −0.0180 | 1.20 | 5.454 | 28 |
| 134 | F 9 | 0.0094 −0.0177 −0.0000 | 2.83 | 14.603 | 34 |
| 135 | F 9 | 0.0106 0.0122 0.0118 | 2.50 | 12.922 | 33 |
| 136 | F 11 | 0.0087 −0.0004 −0.0180 | 1.24 | 6.012 | 5 |
| 137 | F 11 | 0.0094 −0.0177 −0.0000 | 1.27 | 6.502 | 24 |
| 138 | F 11 | 0.0106 0.0122 0.0118 | 2.19 | 9.854 | 28 |
| 139 | F 13 | 0.0087 −0.0004 −0.0180 | 1.52 | 7.684 | 17 |
| 140 | F 13 | 0.0094 −0.0177 −0.0000 | 1.49 | 5.318 | 17 |
| 141 | F 13 | 0.0106 0.0122 0.0118 | 1.87 | 8.338 | 35 |
| 142 | F 15 | 0.0087 −0.0004 −0.0180 | 1.81 | 8.872 | 25 |
| 143 | F 15 | 0.0094 −0.0177 −0.0000 | 2.34 | 13.911 | 24 |
| 144 | F 15 | 0.0106 0.0122 0.0118 | 1.90 | 8.809 | 23 |
| 145 | F 17 | 0.0087 −0.0004 −0.0180 | 2.68 | 12.386 | 23 |
| 146 | F 17 | 0.0094 −0.0177 −0.0000 | 1.05 | 4.290 | 25 |
| 147 | F 17 | 0.0106 0.0122 0.0118 | −0.14 | 2.937 | 22 |
| 148 | F 19 | 0.0087 −0.0004 −0.0180 | 1.44 | 7.282 | 28 |
| 149 | F 19 | 0.0094 −0.0177 −0.0000 | 1.37 | 7.011 | 33 |
| 150 | F 19 | 0.0106 0.0122 0.0118 | 1.53 | 7.269 | 5 |
| 151 | F 21 | 0.0087 −0.0004 −0.0180 | 2.58 | 13.700 | 32 |
| 152 | F 21 | 0.0094 −0.0177 −0.0000 | 1.27 | 6.012 | 29 |
| 153 | F 21 | 0.0106 0.0122 0.0118 | 1.30 | 5.322 | 15 |
| 154 | F 23 | 0.0087 −0.0004 −0.0180 | 0.82 | 3.518 | 5 |
| 155 | F 23 | 0.0094 −0.0177 −0.0000 | 2.54 | 11.520 | 15 |
| 156 | F 23 | 0.0106 0.0122 0.0118 | 3.22 | 17.533 | 16 |
| 157 | F 25 | 0.0087 −0.0004 −0.0180 | 4.25 | 19.999 | 14 |
| 158 | F 25 | 0.0094 −0.0177 −0.0000 | 1.17 | 6.354 | 28 |
| 159 | F 25 | 0.0106 0.0122 0.0118 | 0.94 | 3.408 | 16 |
| 160 | F 27 | 0.0087 −0.0004 −0.0180 | 0.83 | 4.022 | 25 |
| 161 | F 27 | 0.0094 −0.0177 −0.0000 | 1.70 | 7.142 | 19 |
| 162 | F 27 | 0.0106 0.0122 0.0118 | 4.29 | 21.367 | 34 |
| 163 | F 29 | 0.0087 −0.0004 −0.0180 | 3.13 | 14.561 | 20 |
| 164 | F 29 | 0.0094 −0.0177 −0.0000 | 1.47 | 7.472 | 20 |
| 165 | F 29 | 0.0106 0.0122 0.0118 | 2.18 | 11.627 | 28 |
| 166 | F 31 | 0.0087 −0.0004 −0.0180 | 1.70 | 9.171 | 17 |
| 167 | F 31 | 0.0094 −0.0177 −0.0000 | 0.91 | 9.430 | 41 |
| 168 | F 31 | 0.0106 0.0122 0.0118 | 1.08 | 5.112 | 24 |
| 169 | F 33 | 0.0087 −0.0004 −0.0180 | 0.30 | 5.350 | 32 |
| 170 | F 33 | 0.0094 −0.0177 −0.0000 | 3.67 | 16.376 | 5 |
| 171 | F 33 | 0.0106 0.0122 0.0118 | 1.40 | 7.622 | 17 |
| 172 | F 35 | 0.0087 −0.0004 −0.0180 | 1.52 | 7.444 | 5 |
| 173 | F 35 | 0.0094 −0.0177 −0.0000 | 3.06 | 14.008 | 38 |
| 174 | F 35 | 0.0106 0.0122 0.0118 | 1.19 | 4.721 | 42 |
| 175 | F 37 | 0.0087 −0.0004 −0.0180 | 1.21 | 5.545 | 19 |
| 176 | F 37 | 0.0094 −0.0177 −0.0000 | 2.01 | 10.907 | 39 |
| 177 | F 37 | 0.0106 0.0122 0.0118 | 1.56 | 7.644 | 27 |
| 178 | F 39 | 0.0087 −0.0004 −0.0180 | 0.53 | 3.647 | 23 |
| 179 | F 39 | 0.0094 −0.0177 −0.0000 | 1.09 | 5.532 | 22 |
| 180 | F 39 | 0.0106 0.0122 0.0118 | 3.79 | 19.369 | 15 |
| 181 | F 41 | 0.0087 −0.0004 −0.0180 | −1.19 | 5.370 | 50 |
| 182 | F 41 | 0.0094 −0.0177 −0.0000 | 1.94 | 10.706 | 14 |
| 183 | F 41 | 0.0106 0.0122 0.0118 | 2.92 | 13.224 | 19 |
| 184 | F 43 | 0.0087 −0.0004 −0.0180 | 4.50 | 26.253 | 27 |
| 185 | F 43 | 0.0094 −0.0177 −0.0000 | 0.86 | 4.963 | 40 |
| 186 | F 43 | 0.0106 0.0122 0.0118 | 0.19 | 2.558 | 55 |
| 187 | F 45 | 0.0087 −0.0004 −0.0180 | 1.18 | 4.777 | 64 |
| 188 | F 45 | 0.0094 −0.0177 −0.0000 | 4.46 | 22.135 | 27 |
| 189 | F 45 | 0.0106 0.0122 0.0118 | 1.55 | 8.625 | 22 |
| 190 | F 47 | 0.0087 −0.0004 −0.0180 | 1.67 | 7.439 | 31 |
| 191 | F 47 | 0.0094 −0.0177 −0.0000 | 1.69 | 7.338 | 18 |
| 192 | F 47 | 0.0106 0.0122 0.0118 | 1.53 | 7.571 | 46 |
| 193 | F 49 | 0.0087 −0.0004 −0.0180 | 2.14 | 10.211 | 27 |
| 194 | F 49 | 0.0094 −0.0177 −0.0000 | 1.42 | 6.558 | 17 |
| 195 | F 49 | 0.0106 0.0122 0.0118 | 2.88 | 14.567 | 13 |
| 196 | F 51 | 0.0087 −0.0004 −0.0180 | 3.61 | 17.237 | 26 |
| 197 | F 51 | 0.0094 −0.0177 −0.0000 | 1.20 | 5.553 | 5 |
| 198 | F 51 | 0.0106 0.0122 0.0118 | 0.82 | 3.262 | 20 |
| 199 | F 53 | 0.0087 −0.0004 −0.0180 | 3.21 | 18.632 | 34 |
| 200 | F 53 | 0.0094 −0.0177 −0.0000 | 1.13 | 5.100 | 28 |
| 201 | F 53 | 0.0106 0.0122 0.0118 | 1.11 | 8.081 | 19 |
| 202 | F 55 | 0.0087 −0.0004 −0.0180 | 0.57 | 3.017 | 30 |
| 203 | F 55 | 0.0094 −0.0177 −0.0000 | 0.76 | 4.089 | 18 |
| 204 | F 55 | 0.0106 0.0122 0.0118 | 2.56 | 12.368 | 28 |
| 205 | F 57 | 0.0087 −0.0004 −0.0180 | 3.18 | 16.443 | 17 |
| 206 | F 57 | 0.0094 −0.0177 −0.0000 | 1.54 | 7.000 | 17 |
| 207 | F 57 | 0.0106 0.0122 0.0118 | 2.08 | 10.705 | 39 |
| 208 | F 59 | 0.0087 −0.0004 −0.0180 | 1.54 | 7.480 | 16 |
| 209 | F 59 | 0.0094 −0.0177 −0.0000 | 4.19 | 21.099 | 22 |
| 210 | F 59 | 0.0106 0.0122 0.0118 | 3.22 | 18.452 | 29 |
| 211 | F 61 | 0.0087 −0.0004 −0.0180 | 1.79 | 9.654 | 13 |
| 212 | F 61 | 0.0094 −0.0177 −0.0000 | 0.98 | 7.212 | 23 |
| 213 | F 61 | 0.0106 0.0122 0.0118 | 3.76 | 16.234 | 34 |
| 214 | F 63 | 0.0087 −0.0004 −0.0180 | 2.96 | 14.709 | 15 |
| 215 | F 63 | 0.0094 −0.0177 −0.0000 | 1.11 | 6.653 | 14 |
| 216 | F 63 | 0.0106 0.0122 0.0118 | 0.64 | 3.688 | 15 |
| 217 | Ge 65 | 0.0087 −0.0004 −0.0180 | 6.42 | 34.370 | 5 |
| 218 | Ge 65 | 0.0094 −0.0177 −0.0000 | 8.22 | 39.329 | 17 |
| 219 | Ge 65 | 0.0106 0.0122 0.0118 | 7.37 | 35.615 | 19 |
| 220 | Ge 67 | 0.0087 −0.0004 −0.0180 | 7.28 | 35.389 | 21 |
| 221 | Ge 67 | 0.0094 −0.0177 −0.0000 | 6.36 | 37.194 | 28 |
| 222 | Ge 67 | 0.0106 0.0122 0.0118 | 5.84 | 31.656 | 25 |
| 223 | Sb 69 | 0.0087 −0.0004 −0.0180 | 10.05 | 51.665 | 25 |
| 224 | Sb 69 | 0.0094 −0.0177 −0.0000 | 9.82 | 48.595 | 16 |
| 225 | Sb 69 | 0.0106 0.0122 0.0118 | 10.60 | 51.953 | 35 |
| 226 | Sb 71 | 0.0087 −0.0004 −0.0180 | 10.72 | 55.154 | 19 |
| 227 | Sb 71 | 0.0094 −0.0177 −0.0000 | 9.93 | 51.867 | 16 |
| 228 | Sb 71 | 0.0106 0.0122 0.0118 | 9.62 | 45.529 | 14 |
| 229 | Sb 73 | 0.0087 −0.0004 −0.0180 | 10.58 | 52.266 | 27 |
| 230 | Sb 73 | 0.0094 −0.0177 −0.0000 | 9.53 | 47.603 | 41 |
| 231 | Sb 73 | 0.0106 0.0122 0.0118 | 8.67 | 44.572 | 28 |
| 232 | Bi 75 | 0.0087 −0.0004 −0.0180 | 3.41 | 13.927 | 34 |
| 233 | Bi 75 | 0.0094 −0.0177 −0.0000 | 1.99 | 8.722 | 60 |
| 234 | Bi 75 | 0.0106 0.0122 0.0118 | 2.43 | 12.617 | 26 |
| 235 | Bi 77 | 0.0087 −0.0004 −0.0180 | 1.72 | 12.369 | 44 |
| 236 | Bi 77 | 0.0094 −0.0177 −0.0000 | 1.95 | 9.510 | 18 |
| 237 | Bi 77 | 0.0106 0.0122 0.0118 | 2.27 | 14.368 | 36 |
| 238 | Bi 79 | 0.0087 −0.0004 −0.0180 | 2.40 | 13.719 | 19 |
| 239 | Bi 79 | 0.0094 −0.0177 −0.0000 | 1.88 | 11.296 | 20 |
| 240 | Bi 79 | 0.0106 0.0122 0.0118 | 2.87 | 10.806 | 39 |

## The run that the report quotes

```
DAV:  13    -0.937196057531E+03    0.35958E-04   -0.15953E-04  1192   0.144E-01    0.250E-01
DAV:  14    -0.937196080472E+03   -0.22941E-04   -0.12131E-04  1288   0.850E-02    0.143E-01
DAV:  15    -0.937196148904E+03   -0.68431E-04   -0.42253E-05  1032   0.892E-02    0.804E-02
DAV:  16    -0.937196141022E+03    0.78820E-05   -0.30764E-05  1008   0.655E-02    0.109E-01
DAV:  17    -0.937196137225E+03    0.37970E-05   -0.45181E-05   856   0.374E-02    0.131E-01
DAV:  18    -0.937196138755E+03   -0.15299E-05   -0.29408E-05   936   0.314E-02    0.127E-01
DAV:  19    -0.937196138385E+03    0.36937E-06   -0.50173E-06   736   0.190E-02
   1 F= -.93719614E+03 E0= -.93719614E+03  d E =-.873286E-36
```

```
  FREE ENERGIE OF THE ION-ELECTRON SYSTEM (eV)
  ---------------------------------------------------
  free  energy   TOTEN  =      -937.19613839 eV

  energy  without entropy=     -937.19613839  energy(sigma->0) =     -937.19613839
 POSITION                                       TOTAL-FORCE (eV/Angst)
 -----------------------------------------------------------------------------------
     -6.37879      6.83824      1.79227        -0.011024      0.012348      0.007820
     -9.93764     -1.72807      1.78085         0.241956     -0.115584     -0.091297
     -8.15032      0.70382      0.76921         0.015104     -0.013021     -0.006732
     -7.63390     -8.06687     -7.72246         0.016121     -0.008181     -0.001558
    -10.85101     -1.55978     -0.98958        -0.003357     -0.001818     -0.004868
     -2.73714     -1.55079     -0.98458        -0.010710      0.000387     -0.004015
     -9.79838      2.55219      0.49905        -0.022278      0.003538      0.011352
     -1.68450      2.56118      0.50405        -0.013678      0.000670      0.010104
     -9.08306      2.95086      4.00899         0.002754      0.007274      0.000182
     -8.56663     -5.81983     -4.48268         0.000409      0.003868      0.002051
    -10.18887      0.98308      2.73235        -0.007759     -0.002948     -0.001801
     -2.07500      0.99207      2.73734        -0.004247     -0.007261     -0.001438
    -10.99663      4.58300      4.78179        -0.005877      0.008771     -0.008886
    -10.48020     -4.18769     -3.70988        -0.013456      0.010734     -0.009492
    -12.03490      2.69179      2.18028         0.019278     -0.018748     -0.005856
     -3.92103      2.70078      2.18528         0.016351     -0.019502      0.005684
     -6.56204      3.88732      6.84275         0.008957      0.044176      0.018551
     -6.04562     -4.88337     -1.64892        -0.006508      0.046646      0.034846
     -9.75230      0.75622     -6.04795        -0.003830     -0.007050      0.005381
     -5.71370      0.96959      2.43730         0.001712     -0.006324      0.005000
     -9.05443      3.98044      6.35212         0.004762     -0.004601     -0.003655
     -8.53800     -4.79025     -2.13955         0.002337     -0.003165      0.004067
    -12.62908     -2.65271     -2.74960         0.007973      0.013247      0.009929
     -4.51520     -2.64372     -2.74460         0.006077      0.017807      0.019002
     -4.56705      6.79505     -0.25893        -0.003966     -0.011416      0.000803
     -8.12589     -1.77127     -0.27035         0.065819      0.185826     -0.420202
     -9.21093     -4.11565      0.53464        -0.016465     -0.037731     -0.064330
     -5.65208      4.45066      0.54606        -0.006045      0.007436     -0.001358
    -11.88799      0.64860      0.89713        -0.000666      0.002529     -0.000359
     -3.77412      0.65760      0.90213         0.000688     -0.005778      0.008503
     -6.31774      2.00887     -0.40143        -0.001360      0.004620     -0.009264
     -9.87659     -6.55745     -0.41285         0.004785      0.007845     -0.010286
    -11.57254     -4.66357     -0.83840        -0.004419      0.020974     -0.018192
     -8.01369      3.90275     -0.82698        -0.007118      0.019985     -0.013804
     -6.77817     -3.65252      0.93009         0.135183     -0.063640     -0.074201
     -3.21933      4.91380      0.94151        -0.015292      0.001806     -0.012644
    -13.35177     -0.13165     -3.41384        -0.005411     -0.008732      0.011193
     -5.23790     -0.12266     -3.40884        -0.005947     -0.007294      0.015622
     -7.33580     -1.29961      2.34375        -0.008352     -0.045524     -0.078224
    -11.37441     -1.51298     -6.14150         0.015019      0.002345     -0.004543
     -3.63621      0.95858     -1.66224         0.002053     -0.014442     -0.006040
    -11.75008      0.94959     -1.66724         0.003101     -0.007097     -0.003092
    -13.54410     -0.94509     -0.83877         0.008897      0.000109     -0.006803
     -5.43023     -0.93610     -0.83377        -0.003285     -0.002362      0.003397
     -3.96030     -0.71452      3.19329         0.006182      0.012852      0.016518
     -7.99890     -0.92789     -5.29195         0.002252      0.016912      0.016456
     -7.19474      4.85212      4.46007        -0.008694      0.003951      0.001776
     -6.67831     -3.91858     -4.03160        -0.024194      0.002084      0.009831
     -7.60883      2.89175      1.67864         0.000845      0.003173     -0.007887
     -7.09241     -5.87894     -6.81303         0.001649      0.000562     -0.007505
    -10.92855     -0.69321     -3.55121        -0.006149     -0.005135      0.001639
     -6.88995     -0.47984      4.93404        -0.006290     -0.001699      0.001289
     -9.32855      5.30360      2.83378         0.007498      0.006425      0.010955
     -8.81213     -3.46709     -5.65789         0.003044      0.005371      0.020318
     -6.61732      2.27935      4.54111         0.004169     -0.000223     -0.001368
    -10.65593      2.06598     -3.94414        -0.004150     -0.008436     -0.004929
     -8.04724      1.42102     -4.12065         0.004160      0.008287     -0.006255
     -4.00863      1.63439      4.36460         0.004942      0.010898     -0.004527
     -9.16309      6.45566      5.42306         0.008788      0.002816      0.003341
     -8.64666     -2.31504     -3.06861         0.005587      0.006527      0.011801
     -4.60545      1.90056      6.86547        -0.001653     -0.014380     -0.011809
     -8.64406      1.68719     -1.61978        -0.002129     -0.021667     -0.004912
     -4.91478      5.00210      3.03658         0.007231     -0.010248      0.011200
     -8.47362     -3.56421      3.02516         0.038556      0.096386     -0.215945
    -11.98657      0.91288      2.70584         0.001708      0.009115     -0.015918
     -3.87269      0.92187      2.71084        -0.008181      0.017913     -0.024483
    -11.60244     -6.24110     -0.02666         0.027967     -0.010546      0.036848
     -8.04359      2.32522     -0.01524         0.042780     -0.003716      0.025965
     -9.09873      4.79499      4.60429        -0.015420     -0.000140     -0.007656
     -8.58230     -3.97570     -3.88738         0.017714     -0.000953     -0.040428
     -8.34233     -2.60838      1.35432        -0.465598      0.010364      0.982561
     -4.79214      5.95837      1.38376         0.005611     -0.024960     -0.014639
    -12.18327     -0.90685     -2.10154        -0.005451     -0.001735     -0.003544
     -4.06939     -0.89786     -2.09654         0.012400     -0.005571     -0.027985
     -5.08499      3.60992      5.31656        -0.020863     -0.009217      0.019091
     -9.12359      3.39655     -3.16869        -0.001514      0.027405     -0.033918
     -7.85694      1.04677      3.12836        -0.005970     -0.027843      0.006680
    -11.89554      0.83340     -5.35689         0.006424      0.005370      0.001889
     -3.90586      2.78250     -0.12588        -0.017437     -0.017957     -0.023655
    -12.01974      2.77351     -0.13088        -0.014103     -0.092707     -0.031342
 -----------------------------------------------------------------------------------
    total drift:                               -0.021664      0.043211      0.016716
```

## Frequencies at the wave vectors that the supercell holds, in THz

(0.500, 0.500, 0.500): 0.51 0.98 1.01 1.12 1.22 1.34 1.46 1.51 1.67 1.71 1.82 2.00 2.12 2.23 2.28 2.33 2.45 2.52 2.64 2.71 2.85 2.90 3.00 3.05 3.18 3.26 3.36 3.45 3.61 3.66 3.70 3.78 4.07 4.08 4.21 4.32 4.54 4.63 4.84 4.85 5.09 5.28 5.29 5.53 5.58 5.86 5.90 5.92 6.16 6.21 6.27 6.38 6.57 6.67 6.94 7.18 7.21 7.54 7.71 7.72 7.78 7.87 7.92 8.13 8.26 8.33 8.35 8.42 8.57 8.70 8.78 8.93 8.98 9.02 9.09 9.20 9.35 9.49 9.58 9.60 9.94 10.17 10.36 10.58 10.71 11.15 11.19 11.41 12.51 13.29 13.46 13.79 13.96 14.46 15.10 15.46 15.77 15.88 16.04 16.25 16.47 17.06 17.40 17.46 17.85 18.03 18.17 18.32 18.55 18.77 19.01 19.33 19.90 20.63 20.74 20.80 20.97 21.12 21.44 22.79

Further known sources of error: the electrons' incomplete convergence.
